# Charges and bonding: SrCoCu3O4, polymorph S134

The nominal charges in SrCoCu3O4 are Sr +2, Co +3, Cu +1 and O -2.

Charges and bonding of SrCoCu3O4 in polymorph S134
Structure: S134 (P1), 36 atoms
Spins: parallel, the lowest order found, though in another arrangement of the atoms; U − J: Co 4 eV, as calculated in VASP for this composition, chosen within the range tried to match half of HSE06's gap
Method: Bader basins of the density in r²SCAN+U with rVV10, by critic2

Bader charges (e) and basin volumes (Å³), as each element's mean (± is the change with lighter settings and to HSE06, and at least 0.01)
Sr: +1.61 ± 0.01, nominal charge +2, volume 17.3
Co: +1.58 ± 0.01, nominal charge +3, volume 9.9, sites from +1.57 to +1.59
Cu: +0.56 ± 0.01, nominal charge +1, volume 15.9, sites from +0.55 to +0.59
O: -1.22 ± 0.01, nominal charge -2, volume 13.5, sites from -1.27 to -1.19
Nominal charges are assumed with the formula, for every polymorph alike, and need not be this structure's oxidation states

Hirshfeld charges (e), as each element's mean
Sr +0.27, Co +0.40, Cu +0.24, O -0.35

Least density on the line between neighbours (e/Å³), as a mean, with their mean distance and the ELF there
Cu–O: 0.84 at 1.82 Å, ELF 0.25
Co–O: 0.79 at 1.88 Å, ELF 0.23
Sr–O: 0.24 at 2.53 Å, ELF 0.08
Cu–Cu: 0.21 at 2.66 Å, ELF 0.15
Sr–Cu: 0.05 at 3.47 Å, ELF 0.04

Range of the smooth density's electrostatic energy at the nuclei, among each element's sites (eV; not core levels: no exchange, correlation or one-centre terms)
Sr 0.05, Co 0.01, Cu 0.20, O 0.67

Moments of 0.1 μB or more, in spheres (radii O 0.81 Å, Co 0.82 Å; the spin outside is missed, so projected moments can be larger)
Co +2.86, +2.85, +2.86, +2.85; O +0.10, +0.22, +0.10, +0.19, +0.20, +0.22, +0.16, +0.20, +0.10, +0.13, +0.10, +0.19, +0.12, +0.14, +0.16, +0.12

Wall time and hardware
r²SCAN+rVV10+U, self-consistent (for the charges), in VASP at 600 eV, 36 atoms of S134 (P1), 10 k-points, 210 bands: 1353 s on 16 CPU cores (AMD EPYC)
r²SCAN+rVV10+U, ELF of converged orbitals (for the charges), in VASP at 600 eV, 36 atoms of S134 (P1), 10 k-points, 212 bands: 12 s on 16 CPU cores (AMD EPYC)
r²SCAN+U, self-consistent (for the charges' error bars), in VASP at 500 eV, 36 atoms of S134 (P1), 4 k-points, 209 bands: 383 s on 16 CPU cores (AMD EPYC)
HSE06, self-consistent from converged r²SCAN+U orbitals (for the charges' error bars), in VASP at 500 eV, 36 atoms of S134 (P1), 4 k-points, 188 bands: 2238 s on 16 CPU cores (AMD EPYC)
Bader basins in critic2, 36 atoms of S134 (P1), grid 108×108×240: 8.2 s with 16 CPU threads (AMD EPYC)
Hirshfeld charges in critic2, 36 atoms of S134 (P1), grid 108×108×240: 16.3 s with 16 CPU threads (AMD EPYC)
